# Powder patterns and thermal motion: Rb9Ca5Sn4H27, polymorph S52

DFT here is VASP in r²SCAN+rVV10.

The nominal charges in Rb9Ca5Sn4H27 are Rb +1, Ca +2, Sn +2 and H -1.

Conventional cell of polymorph S52 at 300 K, from DFT's static cell and the learned potential's expansion by zero-point and thermal motion together
| Space group | a (Å) | b | c | α (°) | β | γ |
| --- | --- | --- | --- | --- | --- | --- |
| P1 | 6.092 | 9.319 | 18.094 | 77.7 | 90.8 | 71.3 |

Its highest X-ray peaks from 2θ = 3.1° to 70°, simulated for a wavelength of 1.5406 Å and lines 0.12° wide, each given by the reflection that adds the most at its top, and how far the learned potential's own cell would shift that
| h k l | d (Å) | 2θ (°) | Peak's height (highest = 100) | Shift in 2θ (°) |
| --- | --- | --- | --- | --- |
| 0 0 1 | 17.611 | 5.01 | 100 | 0.03 |
| 1 −1 1 | 3.917 | 22.68 | 42 | 0.08 |
| 1 1 −4 | 3.389 | 26.27 | 54 | 0.06 |
| 1 0 4 | 3.354 | 26.56 | 48 | 0.14 |
| 2 1 0 | 3.045 | 29.30 | 96 | 0.04 |
| 1 −2 0 | 2.999 | 29.76 | 37 | 0.09 |

Mean square displacements in S52 at 300 K, in the learned potential (Å²)
| H | Ca | Rb | Sn |
| --- | --- | --- | --- |
| 0.0715 | 0.0185 | 0.0457 | 0.0364 |

Limits and warnings
Texture, absorption, anomalous scattering and diffuse scattering are left out.
In S52 75% of the rms force at 100 K isn't harmonic, so its values at that temperature and above are rough.
No separate long-range electric term is added to the phonons, so the splitting of longitudinal from transverse optical modes is missing at Γ and rough near it.
Ordinary hydrogen gives neutrons a large incoherent background, and the deuteride's strengths would differ.
